# Thermal conductivity of the lattice: Os5Pd3, polymorph S6

Os5Pd3 is treated as an alloy, with no charges.

Thermal conductivity of the lattice of polymorph S6, from three-phonon and isotope scattering in the learned potential (phono3py, relaxation times, with the terms between branches)
| T (K) | Mean over directions (W/(m K)) | Share from coherence between branches |
| --- | --- | --- |
| 100 | 35.2 | 0% |
| 200 | 22.1 | 1% |
| 300 | 16.2 | 2% |
| 600 | 9.04 | 5% |
| 900 | 6.39 | 7% |

At 300 K, in W/(m K)
| Mean | Error bar | Along a | Along b | Along c | Mean with 30 nm grains |
| --- | --- | --- | --- | --- | --- |
| 16 | ±3 | 21.9 | 21.9 | 4.65 | 8.72 |

Sources of the error bar of S6, added in quadrature
| Source | Arithmetic | Change (W/(m K)) |
| --- | --- | --- |
| Mesh | 16.393 − 16.164 | 0.229 |
| Range of the constants | 19.710 − 16.393 | 3.317 |

Diffusivity κ/C and effusivity √(κC) of S6, from the mean conductivity and the harmonic heat capacity
| T (K) | κ (W/(m K)) | C (MJ/(m³ K)) | Diffusivity (mm²/s) | Effusivity (W √s/(m² K)) |
| --- | --- | --- | --- | --- |
| 100 | 35.2 | 1.89 | 18.6 | 8160 |
| 300 | 16.2 | 2.76 | 5.86 | 6680 |
| 600 | 9.04 | 2.87 | 3.15 | 5090 |

The modes of S6 at 300 K, with medians weighted by the heat carried as particles
| Median frequency (THz) | Speed (km/s) | Lifetime (ps) | Mean free path (nm) |
| --- | --- | --- | --- |
| 4.2 | 1.52 | 17 | 27 |

Anharmonicity of S6
| T (K) | Width ÷ frequency, capped at 100%, mean by heat capacity | Heat capacity in overdamped modes | Anharmonic share of the rms force |
| --- | --- | --- | --- |
| 100 | 0.1% | 0.0% | 9% |
| 300 | 0.4% | 0.0% | 14% |
| 600 | 0.9% | 0.0% | 20% |

Limits and warnings
The bar is the mean's alone, and covers the mesh and the range of the third-order constants, but those constants weren't tested against DFT for S6. It doesn't cover the harmonic supercell's size, four-phonon scattering, the shift of frequencies with temperature or defects, which may matter more.
In S6 a shorter range for the third-order constants changes the value by 20%, so it isn't converged in that range.
This is the lattice's part alone. If it is a metal, as in the DFT that relaxed it, the electrons carry heat too and scatter the phonons, and both are left out.
The values are for a perfect crystal, and assume that the phase survives at each temperature.

Wall time and hardware
The test of anharmonicity, the third-order constants and phono3py's three runs, in the learned potential, for S6 (16 atoms in the cell): 1,092 s on one H100 and 20 CPU cores, both shared with up to five other calculations.


The mesh misses the longest sound waves, which its part of the bar doesn't cover. In other structures that left the conductivity
  too low as a rule, most of all when cold.